# Thermal expansion and heat capacity: TlPd2Cl5, polymorph S17

The nominal charges in TlPd2Cl5 are Tl +1, Pd +2 and Cl -1.

Thermal expansion and heat capacity of polymorph S17, from harmonic phonons in the learned potential
| At 300 K | Value | Error bar | The bar covers |
| --- | --- | --- | --- |
| Volume expansion, first order (10⁻⁶/K) | 112.4 | ±5.4 | supercell, mesh and strain |
| Grüneisen parameter, αBV/Cv | 1.02 | ±0.03 | supercell, mesh and strain |
| Cp (J/(K mol of atoms)) | 24.70 | ±0.58 | supercell, mesh and strain; the expansion's bar |
| Vibrational entropy (J/(K mol of atoms)) | 39.41 | ±0.01 | supercell, mesh and strain |
| Static bulk modulus (GPa) | 14.0 | ±0.2 | supercell, mesh and strain |
| Cp (J/(g K)) | 0.332 | ±0.008 | supercell, mesh and strain; the expansion's bar |
| Debye temperature of the hot limit, from the mean square frequency (K) | 383 | not calculated | nothing |

Linear expansion of S17 at 300 K, to first order (10⁻⁶/K)
| Run | Along a | Along b | Along c | Least principal value | Middle | Greatest |
| --- | --- | --- | --- | --- | --- | --- |
| Main | 50.7 | 54.4 | 26.2 | −43.5 | 54.4 | 101.5 |
| Repeated with other settings | 55.2 | 61.9 | −6.0 | −12.0 | 57.1 | 61.9 |

Against temperature
| T (K) | Volume expansion, first order (10⁻⁶/K) | Volume expansion, quasi-harmonic over volume (10⁻⁶/K) | Cp, first order (J/(g K)) | Bulk modulus, quasi-harmonic over volume (GPa) |
| --- | --- | --- | --- | --- |
| 100 | 99.2 | none | 0.219 | none |
| 200 | 109.5 | none | 0.300 | none |
| 300 | 112.4 | none | 0.332 | none |

Sources of the error bar on the first-order volume expansion of S17, added in quadrature
| Source | Arithmetic | Change (10⁻⁶/K) |
| --- | --- | --- |
| supercell, mesh and strain | 107.01 − 112.40 | −5.39 |

Limits and warnings
No bar covers anharmonicity beyond the quasi-harmonic level or the functional's error.
For S17 the route over volume gave too little to compare with, so the expansion's bar lacks the two theories' difference, which may be its largest part.
For these phonons DFT's structure of S17 was relaxed afresh in the learned potential, which changed it by 1.0% in volume and up to 0.34 Å in an atom's place. The phonons are those of the result, which can differ from the search's structure too.
For Tl in S17 57% of the rms force isn't harmonic at 300 K, so that element's motion is rough from there.
No separate long-range electric term is added to the phonons, so the splitting of longitudinal from transverse optical modes is missing at Γ and rough near it.
Values above room temperature assume that the phase survives.

Wall time and hardware
The relaxation and the phonons at rest, under strain and at each volume, with their tests, in the learned potential, for S17 (16 atoms in the cell): 109 s on one H100 and 20 CPU cores, both shared with up to five other calculations.


